# A search for the first reaction for F2-1: Mn2Zn3Cu2Ni2Cl18

Its self-consistent runs, the preliminary ones and those for corrections included. Energies and band edges depend on the cutoff and k-points, and different programs and functionals share no zero
| Program | Functional | Cutoff (eV) | Cell | Å³/atom | k-points | Energy (eV) | Pressure (GPa) | Largest force (eV/Å) |
| --- | --- | --- | --- | --- | --- | --- | --- | --- |
| VASP | r2scan+rvv10 (spin) | 500 | Cu1Cl2 | 23.128 | 25 | −24.36504 |  | 0.0871 |
| VASP | r2scan+rvv10 (spin) | 600 | Cu1Cl2 | 21.178 | 25 | −24.38651 | 0.010 | 0.0034 |
| VASP | r2scan+rvv10 (spin) | 600 | Cu1Cl2 | 21.162 | 25 | −24.38641 | 0.023 | 0.0008 |
| VASP | r2scan+rvv10 (spin) | 600 | Cu1Cl2 | 21.162 | 138 | −24.38654 | 0.097 | 0.0012 |
| VASP | r2scan+rvv10 | 500 | Cu1Cl2 | 21.162 | 41 | −24.13632 |  | 0.0253 |
| VASP | r2scan+rvv10 (spin) | 500 | Cu1Cl2 | 21.162 | 41 | −24.38835 |  | 0.0020 |
| VASP | r2scan+rvv10 (spin) | 500 | Cu2Cl4 | 21.162 | 34 | −48.74661 |  | 0.0020 |
| VASP | r2scan+rvv10 (spin) | 500 | Cu2Cl4 | 21.162 | 25 | −48.77505 |  | 0.0049 |
| VASP | r2scan+rvv10 (spin) | 500 | Cu2Cl4 | 21.162 | 32 | −48.78575 |  | 0.0073 |
| VASP | r2scan+rvv10 (spin) | 500 | Cu1Cl2 | 21.162 | 60 | −24.38833 |  | 0.0021 |
| VASP | r2scan+rvv10 (spin) | 500 | Cu2Cl4 | 21.162 | 37 | −48.75330 |  | 0.0093 |
| VASP | r2scan+rvv10 (spin) | 500 | Cu1Cl2 | 21.162 | 46 | −24.38836 |  | 0.0016 |
| VASP | r2scan+rvv10 (spin) | 600 | Cu2Cl4 | 21.162 | 58 | −48.78255 | 0.056 | 0.0100 |
| VASP | r2scan+rvv10 (spin) | 500 | Mn1Cl2 | 24.195 | 10 | −32.47869 |  | 0.0380 |
| VASP | r2scan+rvv10 (spin) | 600 | Mn1Cl2 | 22.569 | 8 | −32.50898 | 0.082 | 0.0157 |
| VASP | r2scan+rvv10 (spin) | 600 | Mn1Cl2 | 22.554 | 8 | −32.50902 | −0.001 | 0.0007 |
| VASP | r2scan+rvv10 (spin) | 500 | Mn2Cl4 | 22.554 | 13 | −64.99448 |  | 0.0136 |
| VASP | r2scan+rvv10 (spin) | 500 | Mn1Cl2 | 22.554 | 10 | −32.49601 |  | 0.0039 |
| VASP | r2scan+rvv10 (spin) | 500 | Mn2Cl4 | 22.554 | 8 | −64.99305 |  | 0.0037 |
| VASP | r2scan+rvv10 (spin) | 500 | Mn1Cl2 | 22.554 | 16 | −32.49589 |  | 0.0043 |
| VASP | r2scan+rvv10 (spin) | 500 | Mn2Cl4 | 22.554 | 21 | −64.99572 |  | 0.0138 |
| VASP | r2scan+rvv10 (spin) | 500 | Mn1Cl2 | 22.554 | 20 | −32.49610 |  | 0.0046 |
| VASP | r2scan+rvv10 (spin) | 500 | Mn4Cl8 | 22.554 | 13 | −129.99319 |  | 0.0294 |
| VASP | r2scan+rvv10 (spin) | 600 | Mn1Cl2 | 22.554 | 40 | −32.50901 | 0.148 | 0.0009 |
| VASP | r2scan+rvv10 (spin) | 500 | Ni1Cl2 | 21.144 | 12 | −27.15628 |  | 0.0125 |
| VASP | r2scan+rvv10 (spin) | 600 | Ni1Cl2 | 19.672 | 8 | −27.21132 | −0.010 | 0.0004 |
| VASP | r2scan+rvv10 | 500 | Ni1Cl2 | 19.672 | 12 | −25.72773 |  | 0.2777 |
| VASP | r2scan+rvv10 (spin) | 500 | Ni1Cl2 | 19.672 | 12 | −27.17567 |  | 0.0002 |
| VASP | r2scan+rvv10 (spin) | 500 | Ni2Cl4 | 19.672 | 18 | −54.31034 |  | 0.0279 |
| VASP | r2scan+rvv10 (spin) | 500 | Ni1Cl2 | 19.672 | 14 | −27.17697 |  | 0.0002 |
| VASP | r2scan+rvv10 (spin) | 500 | Ni2Cl4 | 19.672 | 8 | −54.35532 |  | 0.0013 |
| VASP | r2scan+rvv10 (spin) | 500 | Ni1Cl2 | 19.672 | 16 | −27.17627 |  | 0.0001 |
| VASP | r2scan+rvv10 (spin) | 500 | Ni2Cl4 | 19.672 | 21 | −54.31431 |  | 0.0327 |
| VASP | r2scan+rvv10 (spin) | 500 | Ni1Cl2 | 19.672 | 20 | −27.17695 |  | 0.0000 |
| VASP | r2scan+rvv10 (spin) | 500 | Ni4Cl8 | 19.672 | 5 | −108.70873 |  | 0.0063 |
| VASP | r2scan+rvv10 (spin) | 500 | Ni1Cl2 | 19.672 | 17 | −27.17619 |  | 0.0001 |
| VASP | r2scan+rvv10 (spin) | 600 | Ni1Cl2 | 19.672 | 49 | −27.21200 | 0.078 | 0.0010 |
| VASP | r2scan+rvv10 (spin) | 500 | Zn2Cl4 | 25.103 | 9 | −48.35465 |  | 0.0383 |
| VASP | r2scan+rvv10 | 600 | Zn2Cl4 | 23.543 | 6 | −48.38713 | 0.011 | 0.0022 |
| VASP | r2scan+rvv10 | 600 | Zn2Cl4 | 23.543 | 24 | −48.38867 | 0.087 | 0.0029 |
| VASP | r2scan+rvv10 (spin) | 500 | Ni2Cl4 | 21.002 | 14 | −53.88133 |  | 0.4537 |
| VASP | r2scan+rvv10 (spin) | 600 | Ni2Cl4 | 19.612 | 13 | −54.42179 | 0.090 | 0.0096 |
| VASP | r2scan+rvv10 (spin) | 600 | Ni2Cl4 | 19.647 | 12 | −54.42086 | 0.012 | 0.0017 |
| VASP | r2scan+rvv10 | 500 | Ni2Cl4 | 19.647 | 15 | −51.39817 |  | 0.2495 |
| VASP | r2scan+rvv10 (spin) | 500 | Ni2Cl4 | 19.647 | 15 | −54.35224 |  | 0.0032 |
| VASP | r2scan+rvv10 (spin) | 500 | Ni2Cl4 | 19.647 | 15 | −54.31040 |  | 0.0292 |
| VASP | r2scan+rvv10 (spin) | 500 | Ni4Cl8 | 19.647 | 11 | −108.63902 |  | 0.0171 |
| VASP | r2scan+rvv10 (spin) | 500 | Ni2Cl4 | 19.647 | 18 | −54.35334 |  | 0.0021 |
| VASP | r2scan+rvv10 (spin) | 500 | Ni4Cl8 | 19.647 | 10 | −108.71392 |  | 0.0002 |
| VASP | r2scan+rvv10 (spin) | 500 | Ni2Cl4 | 19.647 | 18 | −54.35302 |  | 0.0032 |
| VASP | r2scan+rvv10 (spin) | 600 | Ni4Cl8 | 19.535 | 6 | −108.85327 | 0.022 | 0.0025 |
| VASP | r2scan+rvv10 (spin) | 600 | Ni2Cl4 | 19.647 | 52 | −54.42253 | 0.051 | 0.0028 |
| VASP | r2scan+rvv10 (spin) | 500 | Ni2Cl4 | 21.002 | 39 | −53.88188 |  | 0.4531 |
| VASP | r2scan+rvv10 (spin) | 500 | Ni2Cl4 | 21.002 | 39 | −53.84478 |  | 0.4427 |
| VASP | r2scan+rvv10 (spin) | 500 | Ni4Cl8 | 21.002 | 21 | −107.77174 |  | 0.4533 |
| VASP | r2scan+rvv10 (spin) | 500 | Ni2Cl4 | 21.002 | 39 | −53.88163 |  | 0.4532 |
| VASP | r2scan+rvv10 (spin) | 500 | Zn12Cl24 | 26.457 | 4 | −289.82861 |  | 0.0721 |
| VASP | r2scan+rvv10 | 600 | Zn12Cl24 | 23.896 | 3 | −290.23111 | 0.047 | 0.0148 |
| VASP | r2scan+rvv10 | 600 | Zn12Cl24 | 23.896 | 11 | −290.23550 | 0.094 | 0.0148 |
| VASP | r2scan+rvv10 (spin) | 500 | Mn2Ni1Cl6 | 24.417 | 12 | −91.94048 |  | 0.0284 |
| VASP | r2scan+rvv10 (spin) | 600 | Mn2Ni1Cl6 | 21.600 | 9 | −92.13136 | 0.018 | 0.0111 |
| VASP | r2scan+rvv10 (spin) | 600 | Mn2Ni1Cl6 | 21.564 | 9 | −92.13244 | 0.001 | 0.0052 |
| VASP | r2scan+rvv10 (spin) | 500 | Mn2Ni1Cl6 | 21.564 | 9 | −92.07556 |  | 0.0645 |
| VASP | r2scan+rvv10 (spin) | 500 | Mn2Ni1Cl6 | 21.564 | 9 | −92.06991 |  | 0.0104 |
| VASP | r2scan+rvv10 (spin) | 500 | Mn2Ni1Cl6 | 21.564 | 9 | −92.06835 |  | 0.0238 |
| VASP | r2scan+rvv10 (spin) | 500 | Mn4Ni2Cl12 | 21.564 | 10 | −184.13516 |  | 0.0353 |
| VASP | r2scan+rvv10 (spin) | 500 | Mn2Ni1Cl6 | 21.564 | 13 | −92.07008 |  | 0.0103 |
| VASP | r2scan+rvv10 (spin) | 600 | Mn2Ni1Cl6 | 21.564 | 36 | −92.13940 | 0.052 | 0.0523 |
| VASP | r2scan+rvv10 (spin) | 500 | Mn2Ni1Cl6 | 24.417 | 20 | −91.94127 |  | 0.0288 |
| VASP | r2scan+rvv10 (spin) | 500 | Mn2Ni1Cl6 | 24.417 | 20 | −91.94570 |  | 0.0640 |
| VASP | r2scan+rvv10 (spin) | 500 | Mn2Ni1Cl6 | 24.417 | 20 | −91.93952 |  | 0.0366 |
| VASP | r2scan+rvv10 | 600 | N1H3 | 487.500 | 1 | −20.19735 | −0.005 | 0.0042 |
| VASP | r2scan+rvv10 | 600 | N1H3 | 487.500 | 1 | −20.19734 | −0.005 | 0.0042 |
| VASP | r2scan+rvv10 (spin) | 500 | H12N4 | 7.914 | 8 | −82.50638 |  | 0.1259 |
| VASP | r2scan+rvv10 | 600 | H12N4 | 7.282 | 6 | −82.60072 | −0.082 | 0.0177 |
| VASP | r2scan+rvv10 | 600 | H12N4 | 7.282 | 22 | −82.60153 | −0.387 | 0.0177 |
| VASP | r2scan+rvv10 (spin) | 500 | H12N4 | 9.545 | 6 | −82.32498 |  | 0.1513 |
| VASP | r2scan+rvv10 | 600 | H12N4 | 7.247 | 4 | −82.60042 | −0.062 | 0.0246 |
| VASP | r2scan+rvv10 | 600 | H12N4 | 7.211 | 6 | −82.60067 | −0.013 | 0.0100 |
| VASP | r2scan+rvv10 | 600 | H12N4 | 7.211 | 22 | −82.60118 | −0.214 | 0.0098 |
| VASP | r2scan+rvv10 (spin) | 500 | H12N4 | 7.139 | 16 | −82.50115 |  | 0.1268 |
| VASP | r2scan+rvv10 | 600 | H12N4 | 6.924 | 10 | −82.57303 | −0.030 | 0.0196 |
| VASP | r2scan+rvv10 | 600 | H12N4 | 6.924 | 48 | −82.57322 | −0.315 | 0.0191 |
| VASP | r2scan+rvv10 (spin) | 500 | Cl4Cu3 | 20.841 | 8 | −59.62369 |  | 0.0148 |
| VASP | r2scan+rvv10 | 600 | Cl4Cu3 | 20.210 | 12 | −59.58396 | −0.015 | 0.0041 |
| VASP | r2scan+rvv10 (spin) | 500 | Cl4Cu3 | 20.210 | 18 | −59.60930 |  | 0.0197 |
| VASP | r2scan+rvv10 | 500 | Cl4Cu3 | 20.210 | 18 | −59.59861 |  | 0.0186 |
| VASP | r2scan+rvv10 (spin) | 500 | Cl4Cu3 | 20.210 | 18 | −59.60930 |  | 0.0210 |
| VASP | r2scan+rvv10 (spin) | 500 | Cl4Cu3 | 20.210 | 21 | −59.60930 |  | 0.0203 |
| VASP | r2scan+rvv10 (spin) | 600 | Cl4Cu3 | 20.210 | 48 | −59.61347 | 0.206 | 0.0221 |
| VASP | r2scan+rvv10 (spin) | 500 | H4N1Cl1 | 9.209 | 10 | −32.53199 |  | 0.1238 |
| VASP | r2scan+rvv10 | 600 | H4N1Cl1 | 9.115 | 8 | −32.55501 | 0.042 | 0.0016 |
| VASP | r2scan+rvv10 | 600 | H4N1Cl1 | 9.115 | 28 | −32.55534 | −0.165 | 0.0026 |
| VASP | r2scan+rvv10 (spin) | 500 | Mn1Cl2 | 24.153 | 12 | −32.47800 |  | 0.0314 |
| VASP | r2scan+rvv10 (spin) | 600 | Mn1Cl2 | 22.518 | 12 | −32.50742 | 0.054 | 0.0186 |
| VASP | r2scan+rvv10 (spin) | 600 | Mn1Cl2 | 22.508 | 12 | −32.50737 | −0.003 | 0.0010 |
| VASP | r2scan+rvv10 (spin) | 500 | Mn2Cl4 | 22.508 | 13 | −64.99247 |  | 0.0132 |
| VASP | r2scan+rvv10 (spin) | 500 | Mn1Cl2 | 22.508 | 14 | −32.49392 |  | 0.0041 |
| VASP | r2scan+rvv10 (spin) | 500 | Mn1Cl2 | 22.508 | 12 | −32.49305 |  | 0.0042 |
| VASP | r2scan+rvv10 (spin) | 500 | Mn2Cl4 | 22.508 | 7 | −64.98949 |  | 0.0034 |
| VASP | r2scan+rvv10 (spin) | 500 | Mn2Cl4 | 22.508 | 16 | −64.99250 |  | 0.0136 |
| VASP | r2scan+rvv10 (spin) | 600 | Mn1Cl2 | 22.508 | 40 | −32.50825 | 0.138 | 0.0011 |
| VASP | r2scan+rvv10 (spin) | 500 | Mn3Cu1Cl8 | 24.711 | 7 | −121.44918 |  | 0.0552 |
| VASP | r2scan+rvv10 (spin) | 600 | Mn3Cu1Cl8 | 21.930 | 10 | −121.66032 | −0.077 | 0.0103 |
| VASP | r2scan+rvv10 (spin) | 600 | Mn3Cu1Cl8 | 21.846 | 10 | −121.66045 | 0.017 | 0.0035 |
| VASP | r2scan+rvv10 (spin) | 500 | Mn3Cu1Cl8 | 21.846 | 21 | −121.65394 |  | 0.0409 |
| VASP | r2scan+rvv10 (spin) | 500 | Mn3Cu1Cl8 | 21.846 | 21 | −121.61820 |  | 0.0291 |
| VASP | r2scan+rvv10 (spin) | 500 | Mn3Cu1Cl8 | 21.846 | 21 | −121.62725 |  | 0.0353 |
| VASP | r2scan+rvv10 (spin) | 500 | Mn3Cu1Cl8 | 21.846 | 31 | −121.61756 |  | 0.0405 |
| VASP | r2scan+rvv10 (spin) | 500 | Mn3Cu1Cl8 | 21.846 | 21 | −121.60996 |  | 0.0196 |
| VASP | r2scan+rvv10 (spin) | 500 | Mn6Cu2Cl16 | 21.846 | 12 | −243.30207 |  | 0.0651 |
| VASP | r2scan+rvv10 (spin) | 500 | Mn3Cu1Cl8 | 21.846 | 21 | −121.61896 |  | 0.0222 |
| VASP | r2scan+rvv10 (spin) | 600 | Mn3Cu1Cl8 | 21.846 | 57 | −121.69288 | 0.049 | 0.0404 |
| VASP | r2scan+rvv10 (spin) | 500 | Mn3Cu1Cl8 | 24.711 | 17 | −121.44472 |  | 0.0453 |
| VASP | r2scan+rvv10 (spin) | 500 | Mn3Cu1Cl8 | 24.711 | 17 | −121.42667 |  | 0.0512 |
| VASP | r2scan+rvv10 (spin) | 500 | Mn3Cu1Cl8 | 24.711 | 17 | −121.45276 |  | 0.0476 |
| VASP | r2scan+rvv10 (spin) | 500 | Mn3Cu1Cl8 | 24.711 | 17 | −121.47673 |  | 0.0611 |
| VASP | r2scan+rvv10 (spin) | 500 | Cu13Cl15 | 20.084 | 9 | −240.55593 |  | 0.1482 |
| VASP | r2scan+rvv10 (spin) | 600 | Cu13Cl15 | 19.215 | 13 | −240.86319 | −0.111 | 0.0156 |
| VASP | r2scan+rvv10 | 500 | Cu13Cl15 | 19.215 | 17 | −240.62045 |  | 0.1325 |
| VASP | r2scan+rvv10 (spin) | 500 | Cu13Cl15 | 19.215 | 17 | −240.82454 |  | 0.0296 |
| VASP | r2scan+rvv10 (spin) | 500 | Cu13Cl15 | 19.215 | 17 | −240.82472 |  | 0.0308 |
| VASP | r2scan+rvv10 (spin) | 500 | Cu13Cl15 | 19.215 | 17 | −240.82126 |  | 0.0291 |
| VASP | r2scan+rvv10 (spin) | 500 | Cu13Cl15 | 19.215 | 17 | −240.82470 |  | 0.0304 |
| VASP | r2scan+rvv10 (spin) | 500 | Cu13Cl15 | 19.215 | 17 | −240.71266 |  | 0.0900 |
| VASP | r2scan+rvv10 (spin) | 600 | Cu13Cl15 | 19.215 | 36 | −240.86146 | −0.133 | 0.0192 |
| VASP | r2scan+rvv10 (spin) | 500 | Cl3Cu2 | 21.910 | 15 | −41.83708 |  | 0.0296 |
| VASP | r2scan+rvv10 (spin) | 600 | Cl3Cu2 | 20.993 | 19 | −41.85853 | −0.000 | 0.0129 |
| VASP | r2scan+rvv10 | 500 | Cl3Cu2 | 20.993 | 30 | −41.81667 |  | 0.0560 |
| VASP | r2scan+rvv10 (spin) | 500 | Cl3Cu2 | 20.993 | 30 | −41.85774 |  | 0.0112 |
| VASP | r2scan+rvv10 (spin) | 500 | Cl3Cu2 | 20.993 | 30 | −41.81667 |  | 0.0553 |
| VASP | r2scan+rvv10 (spin) | 500 | Cl6Cu4 | 20.993 | 24 | −83.64888 |  | 0.0557 |
| VASP | r2scan+rvv10 (spin) | 500 | Cl6Cu4 | 20.993 | 22 | −83.65482 |  | 0.0746 |
| VASP | r2scan+rvv10 (spin) | 500 | Cl6Cu4 | 20.993 | 22 | −83.63884 |  | 0.0552 |
| VASP | r2scan+rvv10 (spin) | 600 | Cl3Cu2 | 20.993 | 93 | −41.85837 | 0.052 | 0.0154 |
| VASP | r2scan+rvv10 (spin) | 500 | Mn4Cl8 | 23.722 | 3 | −129.93133 |  | 0.0177 |
| VASP | r2scan+rvv10 (spin) | 600 | Mn4Cl8 | 22.774 | 3 | −130.01272 | 0.055 | 0.0038 |
| VASP | r2scan+rvv10 (spin) | 500 | Mn4Cl8 | 22.774 | 5 | −129.97544 |  | 0.0169 |
| VASP | r2scan+rvv10 (spin) | 500 | Mn4Cl8 | 22.774 | 3 | −129.96107 |  | 0.0038 |
| VASP | r2scan+rvv10 (spin) | 500 | Mn8Cl16 | 22.774 | 4 | −259.92936 |  | 0.0564 |
| VASP | r2scan+rvv10 (spin) | 600 | Mn4Cl8 | 22.774 | 13 | −130.02941 | 0.044 | 0.0160 |
